# A pull to the peak of the stress for S17: KAsPo3

Its self-consistent runs, the preliminary ones and those for corrections included. Energies and band edges depend on the cutoff and k-points, and different programs and functionals share no zero. A gap that is reported also takes in k-points off these meshes. More runs aren't shown, and the results use them
| Program | Functional | Cutoff (eV) | Cell | Å³/atom | k-points | Energy (eV) | Band edges on its mesh (eV) | Pressure (GPa) | Largest force (eV/Å) |
| --- | --- | --- | --- | --- | --- | --- | --- | --- | --- |
| Our DFT code | r2scan+rvv10 | 500 | K2As2Po6 | 37.450 | 31 | −114224.74833 | 7.7878 8.4892 | −0.000 | 0.0004 |
| Our DFT code | r2scan+rvv10 | 500 | K2As2Po6 | 37.454 | 62 | −114224.74388 | 7.7494 8.3489 | 0.000 | 0.0062 |
| Our DFT code | r2scan+rvv10 | 500 | K2As2Po6 | 37.617 | 51 | −114224.73932 | 7.6359 8.2739 | −0.046 | 0.0021 |
| Our DFT code | r2scan+rvv10 | 500 | K2As2Po6 | 37.995 | 51 | −114224.73807 | 7.5198 8.1686 | −0.202 | 0.0008 |
| Our DFT code | r2scan+rvv10 | 500 | K2As2Po6 | 37.995 | 51 | −114224.73664 | 7.5134 8.1630 | −0.226 | 0.0012 |
| Our DFT code | r2scan+rvv10 | 500 | K2As2Po6 | 37.616 | 51 | −114224.73823 | 7.6330 8.2704 | −0.076 | 0.0009 |
| Our DFT code | r2scan+rvv10 | 500 | K2As2Po6 | 37.616 | 51 | −114224.73528 | 7.6497 8.2748 | −0.007 | 0.0023 |
| Our DFT code | r2scan+rvv10 | 500 | K2As2Po6 | 37.616 | 51 | −114224.73687 | 7.6455 8.2707 | −0.022 | 0.0015 |
| Our DFT code | r2scan+rvv10 | 500 | K2As2Po6 | 37.635 | 51 | −114224.74022 | 7.6248 8.2704 | −0.064 | 0.0015 |
| Our DFT code | r2scan+rvv10 | 500 | K2As2Po6 | 38.139 | 51 | −114224.70810 | 7.4421 8.0752 | −0.187 | 0.0007 |
| Our DFT code | r2scan+rvv10 | 500 | K2As2Po6 | 38.235 | 51 | −114224.70887 | 7.4092 8.0450 | −0.238 | 0.0026 |
| Our DFT code | r2scan+rvv10 | 500 | K2As2Po6 | 38.221 | 51 | −114224.70901 | 7.4153 8.0480 | −0.234 | 0.0018 |
| Our DFT code | r2scan+rvv10 | 500 | K2As2Po6 | 38.936 | 51 | −114224.62118 | 7.2068 7.8209 | −0.382 | 0.0020 |
| Our DFT code | r2scan+rvv10 | 500 | K2As2Po6 | 39.065 | 51 | −114224.62156 | 7.1713 7.7925 | −0.399 | 0.0014 |
| Our DFT code | r2scan+rvv10 | 500 | K2As2Po6 | 39.088 | 51 | −114224.62161 | 7.1641 7.7889 | −0.400 | 0.0017 |
| Our DFT code | r2scan+rvv10 | 500 | K2As2Po6 | 39.894 | 51 | −114224.49965 | 6.9408 7.4988 | −0.506 | 0.0021 |
| Our DFT code | r2scan+rvv10 | 500 | K2As2Po6 | 40.016 | 51 | −114224.50097 | 6.9075 7.4838 | −0.488 | 0.0007 |
| Our DFT code | r2scan+rvv10 | 500 | K2As2Po6 | 40.051 | 51 | −114224.50125 | 6.8987 7.4773 | −0.485 | 0.0019 |
| Our DFT code | r2scan+rvv10 | 500 | K2As2Po6 | 40.962 | 51 | −114224.36860 | 6.6489 7.1416 | −0.567 | 0.0005 |
| Our DFT code | r2scan+rvv10 | 500 | K2As2Po6 | 40.947 | 51 | −114224.37195 | 6.6478 7.1553 | −0.521 | 0.0014 |
| Our DFT code | r2scan+rvv10 | 500 | K2As2Po6 | 40.900 | 51 | −114224.37384 | 6.6509 7.1652 | −0.500 | 0.0007 |
| Our DFT code | r2scan+rvv10 | 500 | K2As2Po6 | 40.873 | 51 | −114224.37437 | 6.6544 7.1691 | −0.495 | 0.0016 |
| Our DFT code | r2scan+rvv10 | 500 | K2As2Po6 | 41.559 | 51 | −114224.24690 | 6.4242 6.9096 | −0.574 | 0.0011 |
| Our DFT code | r2scan+rvv10 | 500 | K2As2Po6 | 41.715 | 51 | −114224.23949 | 6.4019 6.8781 | −0.547 | 0.0011 |
| Our DFT code | r2scan+rvv10 | 500 | K2As2Po6 | 41.634 | 51 | −114224.24507 | 6.4103 6.8997 | −0.539 | 0.0011 |
| Our DFT code | r2scan+rvv10 | 500 | K2As2Po6 | 41.595 | 51 | −114224.24619 | 6.4232 6.9102 | −0.528 | 0.0013 |
| Our DFT code | r2scan+rvv10 | 500 | K2As2Po6 | 42.230 | 51 | −114224.10577 | 6.2972 6.6942 | −0.603 | 0.0015 |
| Our DFT code | r2scan+rvv10 | 500 | K2As2Po6 | 42.467 | 51 | −114224.10112 | 6.2345 6.6358 | −0.610 | 0.0016 |
| Our DFT code | r2scan+rvv10 | 500 | K2As2Po6 | 42.409 | 51 | −114224.10248 | 6.2518 6.6536 | −0.595 | 0.0013 |
| Our DFT code | r2scan+rvv10 | 500 | K2As2Po6 | 43.183 | 51 | −114223.94676 |  | −0.680 | 0.0021 |
| Our DFT code | r2scan+rvv10 | 500 | K2As2Po6 | 43.174 | 51 | −114223.94550 |  | −0.645 | 0.0016 |
| Our DFT code | r2scan+rvv10 | 500 | K2As2Po6 | 43.151 | 51 | −114223.94553 |  | −0.631 | 0.0016 |
| Our DFT code | r2scan+rvv10 | 500 | K2As2Po6 | 43.849 | 51 | −114223.78255 |  | −0.688 | 0.0009 |
| Our DFT code | r2scan+rvv10 | 500 | K2As2Po6 | 43.864 | 51 | −114223.78156 |  | −0.662 | 0.0016 |
| Our DFT code | r2scan+rvv10 | 500 | K2As2Po6 | 44.527 | 51 | −114223.78501 |  | −1.051 | 0.0007 |
| Our DFT code | r2scan+rvv10 | 500 | K2As2Po6 | 43.899 | 51 | −114223.87186 | 5.9601 6.3629 | −0.932 | 0.0017 |
| Our DFT code | r2scan+rvv10 | 500 | K2As2Po6 | 43.231 | 51 | −114223.94728 | 6.1269 6.5527 | −0.913 | 0.0018 |
| Our DFT code | r2scan+rvv10 | 500 | K2As2Po6 | 42.430 | 51 | −114224.01291 | 6.3298 6.7735 | −0.872 | 0.0019 |
| Our DFT code | r2scan+rvv10 | 500 | K2As2Po6 | 41.668 | 51 | −114224.07101 | 6.5575 6.9858 | −0.816 | 0.0021 |
| Our DFT code | r2scan+rvv10 | 500 | K2As2Po6 | 40.966 | 51 | −114224.12372 | 6.7736 7.1745 | −0.734 | 0.0012 |
| Our DFT code | r2scan+rvv10 | 500 | K2As2Po6 | 40.334 | 51 | −114224.17028 |  | −0.611 | 0.0014 |
| Our DFT code | r2scan+rvv10 | 500 | K2As2Po6 | 39.751 | 51 | −114224.20902 |  | −0.448 | 0.0027 |
| Our DFT code | r2scan+rvv10 | 500 | K2As2Po6 | 39.120 | 51 | −114224.23503 |  | −0.233 | 0.0010 |
| Our DFT code | r2scan+rvv10 | 500 | K2As2Po6 | 39.120 | 98 | −114224.23570 |  | −0.240 | 0.0018 |
| Our DFT code | r2scan+rvv10 | 500 | K2As2Po6 | 38.308 | 98 | −114224.41306 |  | 0.274 | 0.0009 |
| Our DFT code | r2scan+rvv10 | 500 | K2As2Po6 | 37.475 | 98 | −114224.43974 |  | 0.581 | 0.0011 |
| Our DFT code | r2scan+rvv10 | 500 | K2As2Po6 | 37.534 | 98 | −114224.48736 |  | 0.265 | 0.0008 |
| Our DFT code | r2scan+rvv10 | 500 | K2As2Po6 | 37.938 | 98 | −114224.49884 |  | 0.075 | 0.0009 |
| Our DFT code | r2scan+rvv10 | 500 | K2As2Po6 | 44.202 | 51 | −114223.70104 |  | −0.693 | 0.0015 |
| Our DFT code | r2scan+rvv10 | 500 | K2As2Po6 | 44.089 | 51 | −114223.83478 |  | −0.996 | 0.0009 |
| Our DFT code | r2scan+rvv10 | 500 | K2As2Po6 | 43.370 | 51 | −114223.92653 |  | −1.048 | 0.0009 |
| Our DFT code | r2scan+rvv10 | 500 | K2As2Po6 | 42.677 | 51 | −114224.00230 |  | −1.094 | 0.0017 |
| Our DFT code | r2scan+rvv10 | 500 | K2As2Po6 | 41.936 | 51 | −114224.07596 |  | −1.090 | 0.0021 |
| Our DFT code | r2scan+rvv10 | 500 | K2As2Po6 | 41.195 | 51 | −114224.14341 |  | −0.989 | 0.0024 |
| Our DFT code | r2scan+rvv10 | 500 | K2As2Po6 | 40.343 | 51 | −114224.20832 |  | −0.750 | 0.0023 |
| Our DFT code | r2scan+rvv10 | 500 | K2As2Po6 | 39.548 | 51 | −114224.25437 |  | −0.501 | 0.0014 |
| Our DFT code | r2scan+rvv10 | 500 | K2As2Po6 | 39.287 | 51 | −114224.26294 |  | −0.391 | 0.0009 |
| Our DFT code | r2scan+rvv10 | 500 | K2As2Po6 | 39.254 | 51 | −114224.26340 |  | −0.373 | 0.0013 |
| Our DFT code | r2scan+rvv10 | 500 | K2As2Po6 | 39.317 | 51 | −114224.26491 |  | −0.369 | 0.0019 |
| Our DFT code | r2scan+rvv10 | 500 | K2As2Po6 | 39.477 | 51 | −114224.26576 |  | −0.375 | 0.0011 |
| Our DFT code | r2scan+rvv10 | 500 | K2As2Po6 | 39.517 | 51 | −114224.26604 |  | −0.374 | 0.0009 |
| Our DFT code | r2scan+rvv10 | 500 | K2As2Po6 | 44.034 | 51 | −114223.74093 |  | −0.674 | 0.0005 |
| Our DFT code | r2scan+rvv10 | 500 | K2As2Po6 | 43.977 | 51 | −114223.74044 |  | −0.645 | 0.0017 |
